# Phonons of F2-1 in DFT: MgHg2B12O21

Calculated with VASP (r²SCAN+rVV10) and phonopy.

## The displacements

| Run | Atom | Displacement (Å) | Energy above the undisplaced cell (meV) | Restoring force over displacement (eV/Å²) | Electronic steps |
| --- | --- | --- | --- | --- | --- |
| 1 | B 1 | −0.0100 0.0173 0.0000 | 5.67 | 27.188 | 10 |
| 2 | B 1 | 0.0100 0.0173 0.0000 | 6.07 | 28.614 | 10 |
| 3 | B 1 | −0.0095 −0.0055 −0.0167 | 7.60 | 36.958 | 10 |
| 4 | B 2 | −0.0100 0.0173 0.0000 | 10.01 | 48.168 | 10 |
| 5 | B 2 | 0.0100 0.0173 0.0000 | 10.18 | 48.979 | 10 |
| 6 | B 2 | −0.0095 −0.0055 −0.0167 | 5.48 | 25.424 | 10 |
| 7 | O 13 | −0.0100 0.0173 0.0000 | 8.13 | 39.860 | 10 |
| 8 | O 13 | 0.0100 0.0173 0.0000 | 4.37 | 20.013 | 10 |
| 9 | O 13 | −0.0095 −0.0055 −0.0167 | 5.23 | 25.070 | 10 |
| 10 | O 14 | −0.0100 0.0173 0.0000 | 4.42 | 20.387 | 10 |
| 11 | O 14 | 0.0100 0.0173 0.0000 | 6.64 | 32.207 | 10 |
| 12 | O 14 | −0.0095 −0.0055 −0.0167 | 5.01 | 22.124 | 10 |
| 13 | O 16 | −0.0100 0.0173 0.0000 | 6.37 | 29.175 | 10 |
| 14 | O 16 | 0.0100 0.0173 0.0000 | 4.96 | 23.503 | 10 |
| 15 | O 16 | −0.0095 −0.0055 −0.0167 | 3.54 | 12.131 | 10 |
| 16 | O 18 | −0.0100 0.0173 0.0000 | 2.14 | 9.197 | 10 |
| 17 | O 18 | −0.0095 −0.0055 −0.0167 | 9.59 | 44.974 | 10 |
| 18 | Mg 34 | −0.0095 −0.0055 −0.0167 | 2.54 | 10.630 | 10 |
| 19 | Hg 35 | −0.0095 −0.0055 −0.0167 | 2.46 | 10.384 | 10 |
| 20 | B 1 | 0.0100 −0.0173 0.0000 | 5.72 | 25.652 | 10 |
| 21 | B 1 | −0.0100 −0.0173 0.0000 | 6.15 | 28.352 | 10 |
| 22 | B 1 | 0.0095 0.0055 0.0167 | 7.53 | 34.594 | 10 |
| 23 | B 2 | 0.0100 −0.0173 0.0000 | 10.30 | 49.265 | 10 |
| 24 | B 2 | −0.0100 −0.0173 0.0000 | 9.79 | 46.810 | 10 |
| 25 | B 2 | 0.0095 0.0055 0.0167 | 5.59 | 25.742 | 10 |
| 26 | O 13 | 0.0100 −0.0173 0.0000 | 8.29 | 38.153 | 10 |
| 27 | O 13 | −0.0100 −0.0173 0.0000 | 4.56 | 20.476 | 10 |
| 28 | O 13 | 0.0095 0.0055 0.0167 | 5.62 | 25.048 | 10 |
| 29 | O 14 | 0.0100 −0.0173 0.0000 | 4.44 | 19.810 | 10 |
| 30 | O 14 | −0.0100 −0.0173 0.0000 | 6.73 | 30.524 | 10 |
| 31 | O 14 | 0.0095 0.0055 0.0167 | 4.57 | 21.647 | 10 |
| 32 | O 16 | 0.0100 −0.0173 0.0000 | 6.45 | 30.780 | 10 |
| 33 | O 16 | −0.0100 −0.0173 0.0000 | 5.49 | 24.656 | 10 |
| 34 | O 16 | 0.0095 0.0055 0.0167 | 2.12 | 11.992 | 10 |
| 35 | O 18 | 0.0100 −0.0173 0.0000 | 2.42 | 9.464 | 10 |
| 36 | O 18 | 0.0095 0.0055 0.0167 | 9.66 | 47.157 | 10 |
| 37 | Hg 35 | 0.0095 0.0055 0.0167 | 2.50 | 10.297 | 10 |
| 38 | Mg 34 | 0.0095 0.0055 0.0167 | 2.54 | 10.631 | 10 |

## The run that the report quotes

```
DAV:   4    -0.395002887138E+03    0.57122E-03   -0.11498E-02  5816   0.804E-01    0.293E-01
DAV:   5    -0.395003058185E+03   -0.17105E-03   -0.15184E-03  5296   0.200E-01    0.476E-02
DAV:   6    -0.395003070769E+03   -0.12584E-04   -0.14750E-04  5824   0.896E-02    0.385E-02
DAV:   7    -0.395003086117E+03   -0.15348E-04   -0.27763E-05  5456   0.276E-02    0.236E-02
DAV:   8    -0.395003090161E+03   -0.40433E-05   -0.58911E-06  4864   0.254E-02    0.958E-03
DAV:   9    -0.395003091737E+03   -0.15767E-05   -0.29495E-06  3560   0.799E-03    0.277E-03
DAV:  10    -0.395003091797E+03   -0.59714E-07   -0.40317E-07  2904   0.900E-03
   1 F= -.39500309E+03 E0= -.39500309E+03  d E =-.198586E-24
```

```
  FREE ENERGIE OF THE ION-ELECTRON SYSTEM (eV)
  ---------------------------------------------------
  free  energy   TOTEN  =      -395.00309180 eV

  energy  without entropy=     -395.00309180  energy(sigma->0) =     -395.00309180
 POSITION                                       TOTAL-FORCE (eV/Angst)
 -----------------------------------------------------------------------------------
     -1.34534      6.48446     -2.04582         0.076622      0.125468      0.361539
     -2.54685     -0.01764     -5.13287         0.002782     -0.004060     -0.000191
     -1.31193      6.46516     -4.67804         0.008226     -0.012887      0.259135
      1.28869      6.58486     -1.59099        -0.032880     -0.011143      0.004831
     -1.31193     11.08698     -2.04582         0.004322     -0.002470      0.002308
     -2.51145      4.38523     -5.13287        -0.029127     -0.040021     -0.002424
     -5.14550      4.48564     -4.67804        -0.012078     -0.005588      0.013618
     -2.54685      4.40567     -1.59099        -0.000382      0.027128      0.012461
     -1.14287      2.17472     -2.04582        -0.006166     -0.004494      0.001210
     -2.54200      8.79651     -5.13287         0.003595      0.035351      0.008338
     -1.14288      2.21331     -4.67804        -0.001105      0.000982      0.013010
     -2.54200      8.75563     -1.59099         0.029810     -0.018597     -0.000284
      2.32897      5.75185     -1.20083         0.005734      0.006766     -0.007287
      0.01475      6.08958     -1.52229         0.100068      0.006276      0.098892
     -2.33395     10.10655     -1.52229         0.000201      0.002638      0.005770
     -3.79339      0.48883     -4.92682        -0.013934     -0.009921      0.031816
     -1.47119      5.21824     -5.52303        -0.009715      0.050306      0.139659
     -1.55242      6.07627     -3.34518        -0.095506     -0.107039     -1.030691
     -6.14573      5.24701     -5.52303        -0.005152      0.011004      0.014521
     -1.48096      3.55004     -1.52229        -0.006354     -0.008457      0.004063
      0.00676     10.48126     -1.79704         0.008982     -0.007554     -0.036432
      1.47336      7.91762     -1.79704        -0.002393      0.001770     -0.031928
     -3.78539      4.88051     -5.20157         0.024936     -0.000785      0.003015
     -5.28026      3.04076     -4.92682        -0.007672     -0.020331      0.032484
     -5.36204      4.89929     -3.36193         0.008524     -0.010272     -0.009387
     -2.32679      3.05247     -4.92682        -0.005645      0.022149      0.034525
     -1.48012      7.92933     -1.79704        -0.015968      0.090169      0.023747
      0.01661      1.68919     -1.20083        -0.001080      0.001444     -0.007655
     -2.34558      5.72308     -1.20083        -0.052093     -0.041618      0.072692
     -3.78354      9.28090     -5.52303         0.013068     -0.007391      0.013770
     -1.48095      0.83799     -5.20157        -0.010725     -0.001045     -0.004500
     -0.67637      2.19402     -3.36193        -0.010732      0.000339     -0.009106
     -2.33395      7.44560     -5.20157         0.028603     -0.065211      0.053463
      0.00000      0.00000      0.00000         0.017303     -0.008652     -0.019330
     -3.80015      2.19402     -6.62305        -0.000066      0.010280     -0.023173
      0.00000      8.77607     -0.10082        -0.014004     -0.004532     -0.022477
 -----------------------------------------------------------------------------------
    total drift:                                0.000197      0.000266     -0.000164
```

## Frequencies at the wave vectors that the supercell holds, in THz

Further known sources of error: the phonons' missing dipole–dipole term.
